# A search under pressure: Be6Si2SeCl24

DFT here is VASP in r²SCAN+rVV10.

S1 at 5 GPa, as DFT relaxed it:
P1; a 5.724, b 10.690, c 11.201, α 74.6, β 78.1, γ 80.2
Be 0.228 0.965 0.034
Be 0.741 0.446 0.560
Be 0.561 0.617 0.387
Be 0.701 0.121 0.008
Be 0.932 0.264 0.724
Be 0.396 0.782 0.211
Si 0.227 0.468 0.042
Si 0.897 0.792 0.711
Se 0.259 0.125 0.352
Cl 0.923 0.958 0.982
Cl 0.787 0.455 0.372
Cl 0.064 0.309 0.145
Cl 0.389 0.122 0.949
Cl 0.997 0.625 0.068
Cl 0.668 0.123 0.186
Cl 0.533 0.463 0.104
Cl 0.160 0.941 0.228
Cl 0.258 0.622 0.321
Cl 0.150 0.118 0.697
Cl 0.431 0.966 0.478
Cl 0.694 0.779 0.279
Cl 0.894 0.125 0.452
Cl 0.960 0.789 0.528
Cl 0.357 0.285 0.404
Cl 0.509 0.610 0.569
Cl 0.609 0.284 0.661
Cl 0.450 0.798 0.027
Cl 0.747 0.631 0.813
Cl 0.046 0.441 0.619
Cl 0.669 0.952 0.733
Cl 0.294 0.458 0.862
Cl 0.209 0.792 0.765
Cl 0.841 0.283 0.904
Be has 4 Cl at 1.88–2.08 Å; Si has 4 Cl at 2.00–2.03 Å; Se has 3 Cl at 2.14–2.16 Å (and the next at 2.67).

VASP's OSZICAR for S1 at 5 GPa, and the stress from its OUTCAR, to which the script adds a correction for the finite basis (the Pulay stress):
       N       E                     dE             d eps       ncg     rms          rms(c)
DAV:   1    -0.240718481776E+03   -0.24072E+03   -0.58284E+00  4144   0.877E+00    0.487E+00
DAV:   2    -0.240696569197E+03    0.21913E-01   -0.19886E-01  4696   0.130E+00    0.306E+00
DAV:   3    -0.240690578422E+03    0.59908E-02   -0.64111E-02  4488   0.838E-01    0.619E-01
DAV:   4    -0.240692290971E+03   -0.17125E-02   -0.21323E-02  4704   0.399E-01    0.277E-01
DAV:   5    -0.240691830119E+03    0.46085E-03   -0.14433E-03  4760   0.118E-01    0.196E-01
DAV:   6    -0.240691704385E+03    0.12573E-03   -0.71649E-04  4624   0.684E-02    0.723E-02
DAV:   7    -0.240691673611E+03    0.30774E-04   -0.16461E-04  4584   0.406E-02    0.375E-02
DAV:   8    -0.240691668143E+03    0.54681E-05   -0.59001E-05  4752   0.269E-02
   1 F= -.24069167E+03 E0= -.24069167E+03  d E =-.148750E-15
  in kB      49.84822    49.79220    49.80544    -0.01677     0.00731    -0.00799
  external pressure =       49.82 kB  Pullay stress =        0.00 kB

S6 at 5 GPa, as DFT relaxed it:
P1; a 5.729, b 8.859, c 13.249, α 77.3, β 87.9, γ 77.9
Be 0.414 0.492 0.884
Be 0.240 0.499 0.712
Be 0.071 0.493 0.532
Be 0.629 0.364 0.462
Be 0.766 0.508 0.224
Be 0.592 0.488 0.055
Si 0.078 0.993 0.041
Si 0.417 0.983 0.368
Se 0.421 0.020 0.687
Cl 0.530 0.665 0.926
Cl 0.475 0.315 0.006
Cl 0.069 0.553 0.837
Cl 0.580 0.436 0.756
Cl 0.124 0.917 0.755
Cl 0.890 0.054 0.161
Cl 0.655 0.804 0.670
Cl 0.017 0.178 0.918
Cl 0.170 0.669 0.584
Cl 0.119 0.323 0.670
Cl 0.724 0.553 0.501
Cl 0.279 0.422 0.423
Cl 0.305 0.803 0.333
Cl 0.720 0.183 0.582
Cl 0.214 0.040 0.491
Cl 0.571 0.045 0.827
Cl 0.864 0.682 0.255
Cl 0.810 0.308 0.340
Cl 0.416 0.549 0.175
Cl 0.932 0.434 0.097
Cl 0.974 0.810 0.001
Cl 0.355 0.174 0.253
Cl 0.427 0.935 0.076
Cl 0.758 0.929 0.414
Be has 4 Cl at 1.88–2.08 Å; Si has 4 Cl at 1.99–2.05 Å; Se has 3 Cl at 2.14–2.18 Å (and the next at 2.63).

VASP's OSZICAR for S6 at 5 GPa, and the stress from its OUTCAR, to which the script adds a correction for the finite basis (the Pulay stress):
       N       E                     dE             d eps       ncg     rms          rms(c)
DAV:   1    -0.240640398734E+03   -0.24064E+03   -0.58211E+00  4184   0.882E+00    0.483E+00
DAV:   2    -0.240621406718E+03    0.18992E-01   -0.24555E-01  4640   0.142E+00    0.310E+00
DAV:   3    -0.240614113772E+03    0.72929E-02   -0.57799E-02  4520   0.859E-01    0.751E-01
DAV:   4    -0.240616367744E+03   -0.22540E-02   -0.25782E-02  4712   0.434E-01    0.295E-01
DAV:   5    -0.240615861765E+03    0.50598E-03   -0.18534E-03  4672   0.131E-01    0.208E-01
DAV:   6    -0.240615704130E+03    0.15764E-03   -0.74646E-04  4656   0.699E-02    0.813E-02
DAV:   7    -0.240615659672E+03    0.44458E-04   -0.21757E-04  4664   0.473E-02    0.430E-02
DAV:   8    -0.240615652669E+03    0.70025E-05   -0.87562E-05  4752   0.326E-02
   1 F= -.24061565E+03 E0= -.24061565E+03  d E =-.199798E-12
  in kB      49.86427    49.80853    49.75430     0.00602    -0.09636    -0.02608
  external pressure =       49.81 kB  Pullay stress =        0.00 kB

S133 at 5 GPa, as DFT relaxed it:
P1; a 5.791, b 10.668, c 11.110, α 72.4, β 80.6, γ 79.6
Be 0.671 0.126 0.024
Be 0.736 0.440 0.560
Be 0.541 0.620 0.382
Be 0.208 0.003 0.932
Be 0.922 0.260 0.744
Be 0.354 0.808 0.204
Si 0.207 0.477 0.048
Si 0.893 0.782 0.712
Se 0.252 0.117 0.355
Cl 0.877 0.962 0.000
Cl 0.772 0.457 0.374
Cl 0.043 0.319 0.155
Cl 0.349 0.143 0.969
Cl 0.976 0.636 0.065
Cl 0.647 0.135 0.200
Cl 0.512 0.474 0.111
Cl 0.130 0.952 0.246
Cl 0.238 0.633 0.313
Cl 0.158 0.097 0.740
Cl 0.430 0.953 0.487
Cl 0.667 0.785 0.273
Cl 0.901 0.120 0.462
Cl 0.949 0.779 0.530
Cl 0.348 0.275 0.419
Cl 0.501 0.602 0.569
Cl 0.619 0.271 0.668
Cl 0.405 0.825 0.013
Cl 0.737 0.625 0.818
Cl 0.044 0.427 0.627
Cl 0.680 0.948 0.730
Cl 0.275 0.463 0.869
Cl 0.205 0.783 0.768
Cl 0.820 0.287 0.915
Be has 4 Cl at 1.95–2.11 Å; Si has 4 Cl at 2.00–2.03 Å; Se has 3 Cl at 2.14–2.19 Å (and the next at 2.63).

VASP's OSZICAR for S133 at 5 GPa, and the stress from its OUTCAR, to which the script adds a correction for the finite basis (the Pulay stress):
       N       E                     dE             d eps       ncg     rms          rms(c)
DAV:   1    -0.240474104398E+03   -0.24047E+03   -0.61032E+00  4208   0.883E+00    0.489E+00
DAV:   2    -0.240438452311E+03    0.35652E-01   -0.17577E-01  4616   0.134E+00    0.301E+00
DAV:   3    -0.240434117565E+03    0.43347E-02   -0.94646E-02  4480   0.924E-01    0.566E-01
DAV:   4    -0.240434430268E+03   -0.31270E-03   -0.20878E-02  4584   0.442E-01    0.308E-01
DAV:   5    -0.240433998123E+03    0.43215E-03   -0.33331E-03  4656   0.153E-01    0.199E-01
DAV:   6    -0.240433958518E+03    0.39605E-04   -0.56991E-04  4656   0.638E-02    0.761E-02
DAV:   7    -0.240433912573E+03    0.45945E-04   -0.18755E-04  4936   0.505E-02    0.340E-02
DAV:   8    -0.240433911960E+03    0.61273E-06   -0.10777E-04  4720   0.301E-02    0.259E-02
DAV:   9    -0.240433911547E+03    0.41298E-06   -0.19538E-05  2872   0.130E-02
   1 F= -.24043391E+03 E0= -.24043391E+03  d E =-.328908E-18
  in kB      49.60867    49.49693    49.54915    -0.04744     0.01131     0.03208
  external pressure =       49.55 kB  Pullay stress =        0.00 kB

SeCl4 at 5 GPa, as DFT relaxed it:
C2/c; a 15.188, b 9.394, c 13.605, α 90.0, β 116.7, γ 90.0
Se 8f 0.645 0.523 0.822
Se 8f 0.001 0.728 0.894
Cl 8f 0.749 0.515 0.997
Cl 8f 0.749 0.505 0.752
Cl 8f 0.630 0.757 0.811
Cl 8f 0.138 0.739 0.820
Cl 8f 0.500 0.513 0.882
Cl 8f 0.000 0.496 0.875
Cl 8f 0.881 0.744 0.940
Cl 8f 0.622 0.241 0.059
Se has 3 Cl at 2.17–2.21 Å (and the next at 2.65).

VASP's OSZICAR for SeCl4 at 5 GPa, and the stress from its OUTCAR, to which the script adds a correction for the finite basis (the Pulay stress):
       N       E                     dE             d eps       ncg     rms          rms(c)
DAV:   1    -0.315186511046E+03   -0.31519E+03   -0.65578E+00  3784   0.851E+00    0.442E+00
DAV:   2    -0.315134869287E+03    0.51642E-01   -0.14184E-01  4200   0.138E+00    0.250E+00
DAV:   3    -0.315146234242E+03   -0.11365E-01   -0.11150E-01  4200   0.777E-01    0.603E-01
DAV:   4    -0.315144712885E+03    0.15214E-02   -0.15187E-02  4008   0.426E-01    0.304E-01
DAV:   5    -0.315144971135E+03   -0.25825E-03   -0.33487E-03  4040   0.138E-01    0.115E-01
DAV:   6    -0.315145012194E+03   -0.41060E-04   -0.26225E-04  4416   0.413E-02    0.354E-02
DAV:   7    -0.315145015497E+03   -0.33024E-05   -0.22244E-05  2512   0.127E-02
   1 F= -.31514502E+03 E0= -.31514502E+03  d E =-.688918E-23
  in kB      49.90431    50.08648    49.45522     0.00000     0.00000    -0.06155
  external pressure =       49.82 kB  Pullay stress =        0.00 kB

BeCl2 at 5 GPa, as DFT relaxed it:
I41/acd (origin choice 1); a 9.507, b 9.507, c 18.345, α 90.0, β 90.0, γ 90.0
Be 32g 0.125 0.613 0.188
Cl 16e 0.233 0.250 0.375
Cl 16d 0.500 0.000 0.377
Cl 32g 0.245 0.010 0.499
Be has 4 Cl at 2.00–2.01 Å.

VASP's OSZICAR for BeCl2 at 5 GPa, and the stress from its OUTCAR, to which the script adds a correction for the finite basis (the Pulay stress):
       N       E                     dE             d eps       ncg     rms          rms(c)
DAV:   1    -0.332376002231E+03   -0.33238E+03   -0.84860E+00  2400   0.864E+00    0.496E+00
DAV:   2    -0.332372648344E+03    0.33539E-02   -0.13139E-01  2816   0.918E-01    0.266E+00
DAV:   3    -0.332369247745E+03    0.34006E-02   -0.40549E-02  2584   0.487E-01    0.662E-01
DAV:   4    -0.332370530218E+03   -0.12825E-02   -0.35374E-03  2856   0.151E-01    0.131E-01
DAV:   5    -0.332370407967E+03    0.12225E-03   -0.47466E-04  2712   0.467E-02    0.578E-02
DAV:   6    -0.332370418402E+03   -0.10435E-04   -0.90993E-05  2704   0.201E-02
   1 F= -.33237042E+03 E0= -.33237042E+03  d E =-.162117E-13
  in kB      49.81814    49.81814    50.22041     0.00000     0.00000     0.00000
  external pressure =       49.95 kB  Pullay stress =        0.00 kB

SiCl4 at 5 GPa, as DFT relaxed it:
Pa-3; a 9.488, b 9.488, c 9.488, α 90.0, β 90.0, γ 90.0
Si 8c 0.372 0.628 0.128
Cl 8c 0.250 0.750 0.750
Cl 24d 0.751 0.492 0.996
Si has 4 Cl at 2.00–2.01 Å.

VASP's OSZICAR for SiCl4 at 5 GPa, and the stress from its OUTCAR, to which the script adds a correction for the finite basis (the Pulay stress):
       N       E                     dE             d eps       ncg     rms          rms(c)
DAV:   1    -0.310030258767E+03   -0.31003E+03   -0.74225E+00  1472   0.872E+00    0.706E+00
DAV:   2    -0.309990628075E+03    0.39631E-01   -0.18585E-01  1536   0.106E+00    0.467E+00
DAV:   3    -0.309989506984E+03    0.11211E-02   -0.80092E-02  1616   0.615E-01    0.234E-01
DAV:   4    -0.309988485781E+03    0.10212E-02   -0.57928E-03  1656   0.202E-01    0.192E-01
DAV:   5    -0.309988471066E+03    0.14715E-04   -0.91523E-04  1680   0.637E-02    0.106E-01
DAV:   6    -0.309988509377E+03   -0.38310E-04   -0.11329E-04  1680   0.262E-02    0.371E-02
DAV:   7    -0.309988510678E+03   -0.13014E-05   -0.18454E-05  1128   0.137E-02
   1 F= -.30998851E+03 E0= -.30998851E+03  d E =-.178916E-16
  in kB      49.62804    49.62804    49.62804     0.00000     0.00000     0.00000
  external pressure =       49.63 kB  Pullay stress =        0.00 kB
